# A search for the full decomposition for F1-1: Ba3Sr2PbSe6O18

Its self-consistent runs, the preliminary ones and those for corrections included. Energies and band edges depend on the cutoff and k-points, and different programs and functionals share no zero
| Program | Functional | Cutoff (eV) | Cell | Å³/atom | k-points | Energy (eV) | Pressure (GPa) | Largest force (eV/Å) |
| --- | --- | --- | --- | --- | --- | --- | --- | --- |
| VASP | r2scan+rvv10 (spin) | 500 | Ba2Se2O6 | 17.486 | 12 | −138.80840 |  | 0.0664 |
| VASP | r2scan+rvv10 | 600 | Ba2Se2O6 | 17.115 | 11 | −138.82769 | 0.032 | 0.0084 |
| VASP | r2scan+rvv10 | 600 | Ba2Se2O6 | 17.115 | 42 | −138.82790 | 0.006 | 0.0078 |
| VASP | r2scan+rvv10 (spin) | 500 | Pb2Se2O6 | 15.970 | 14 | −185.67066 |  | 0.1150 |
| VASP | r2scan+rvv10 | 600 | Pb2Se2O6 | 15.567 | 11 | −185.69575 | 0.042 | 0.0100 |
| VASP | r2scan+rvv10 | 600 | Pb2Se2O6 | 15.567 | 48 | −185.69539 | 0.017 | 0.0103 |
| VASP | r2scan+rvv10 (spin) | 500 | Sr2Se2O6 | 15.346 | 14 | −123.10687 |  | 0.1273 |
| VASP | r2scan+rvv10 | 600 | Sr2Se2O6 | 15.009 | 11 | −123.12702 | −0.009 | 0.0089 |
| VASP | r2scan+rvv10 | 600 | Sr2Se2O6 | 15.009 | 48 | −123.12686 | −0.021 | 0.0090 |
| VASP | r2scan+rvv10 (spin) | 500 | Ba1Se1 | 36.534 | 8 | −46.29501 |  | 0.0000 |
| VASP | r2scan+rvv10 | 600 | Ba1Se1 | 36.180 | 8 | −46.29848 | −0.009 | 0.0000 |
| VASP | r2scan+rvv10 | 600 | Ba1Se1 | 36.180 | 20 | −46.30319 | −0.024 | 0.0000 |
| VASP | r2scan+rvv10 (spin) | 500 | Sr1Se1 | 30.951 | 8 | −38.47748 |  | 0.0000 |
| VASP | r2scan+rvv10 | 600 | Sr1Se1 | 30.488 | 8 | −38.48021 | −0.004 | 0.0000 |
| VASP | r2scan+rvv10 | 600 | Sr1Se1 | 30.488 | 20 | −38.48820 | −0.051 | 0.0000 |
| VASP | r2scan+rvv10 (spin) | 500 | Pb1Sr1Se2 | 30.110 | 9 | −109.63575 |  | 0.0000 |
| VASP | r2scan+rvv10 | 600 | Pb1Sr1Se2 | 29.620 | 9 | −109.64631 | 0.009 | 0.0000 |
| VASP | r2scan+rvv10 | 600 | Pb1Sr1Se2 | 29.620 | 30 | −109.58574 | 0.177 | 0.0000 |
| VASP | r2scan+rvv10 | 600 | Pb1Sr1Se2 | 29.702 | 30 | −109.58865 | 0.016 | 0.0000 |
| VASP | r2scan+rvv10 (spin) | 500 | Ba5Pb1Se6 | 35.252 | 8 | −302.43382 |  | 0.0289 |
| VASP | r2scan+rvv10 | 600 | Ba5Pb1Se6 | 34.939 | 4 | −302.45969 | −0.009 | 0.0020 |
| VASP | r2scan+rvv10 | 600 | Ba5Pb1Se6 | 34.939 | 22 | −302.45787 | 0.001 | 0.0062 |
| VASP | r2scan+rvv10 (spin) | 500 | Sr4Pb1Se5 | 30.590 | 6 | −225.03455 |  | 0.0379 |
| VASP | r2scan+rvv10 | 600 | Sr4Pb1Se5 | 30.175 | 6 | −225.05000 | −0.004 | 0.0023 |
| VASP | r2scan+rvv10 | 600 | Sr4Pb1Se5 | 30.175 | 15 | −225.00357 | 0.065 | 0.0123 |
| VASP | r2scan+rvv10 (spin) | 500 | Sr1Pb3Se4 | 29.834 | 6 | −251.90286 |  | 0.0848 |
| VASP | r2scan+rvv10 | 600 | Sr1Pb3Se4 | 29.478 | 5 | −251.64119 | −0.008 | 0.0012 |
| VASP | r2scan+rvv10 | 600 | Sr1Pb3Se4 | 29.217 | 6 | −251.93773 | 0.026 | 0.0089 |
| VASP | r2scan+rvv10 | 600 | Sr1Pb3Se4 | 29.217 | 18 | −251.70943 | 0.367 | 0.0533 |
| VASP | r2scan+rvv10 | 600 | Sr1Pb3Se4 | 29.400 | 18 | −251.71756 | 0.024 | 0.0069 |
| VASP | r2scan+rvv10 (spin) | 500 | Pb1Se1 | 29.580 | 10 | −71.07349 |  | 0.0000 |
| VASP | r2scan+rvv10 | 600 | Pb1Se1 | 28.992 | 8 | −71.06243 | 0.111 | 0.0000 |
| VASP | r2scan+rvv10 | 600 | Pb1Se1 | 28.974 | 10 | −71.08074 | −0.006 | 0.0000 |
| VASP | r2scan+rvv10 | 600 | Pb1Se1 | 28.974 | 20 | −71.07363 | 0.083 | 0.0000 |
| VASP | r2scan+rvv10 (spin) | 500 | Sr3Pb1Se4 | 30.524 | 9 | −186.45719 |  | 0.0662 |
| VASP | r2scan+rvv10 | 600 | Sr3Pb1Se4 | 30.143 | 6 | −186.51652 | 0.042 | 0.0091 |
| VASP | r2scan+rvv10 | 600 | Sr3Pb1Se4 | 30.143 | 24 | −186.50492 | 0.028 | 0.0192 |
